# Powder patterns and thermal motion: NaCr3Cl8O, polymorph S34

DFT here is VASP in r²SCAN+rVV10.

The nominal charges in NaCr3Cl8O are Na +1, Cr +3, Cl -1 and O -2.

Conventional cell of polymorph S34 in DFT, without thermal expansion
| Space group | a (Å) | b | c | α (°) | β | γ |
| --- | --- | --- | --- | --- | --- | --- |
| P1 | 6.064 | 6.112 | 15.136 | 81.0 | 89.0 | 78.7 |

Its highest X-ray peaks from 2θ = 3.1° to 70°, simulated for a wavelength of 1.5406 Å and lines 0.12° wide, each given by the reflection that adds the most at its top, and how far the learned potential's own cell would shift that
| h k l | d (Å) | 2θ (°) | Peak's height (highest = 100) | Shift in 2θ (°) |
| --- | --- | --- | --- | --- |
| 0 1 0 | 5.921 | 14.95 | 72 | 0.00 |
| 0 1 1 | 5.823 | 15.20 | 98 | 0.01 |
| 1 0 1 | 5.501 | 16.10 | 53 | 0.02 |
| 1 −1 4 | 2.543 | 35.27 | 91 | −0.02 |
| −1 1 5 | 2.494 | 35.98 | 97 | 0.03 |
| 2 2 1 | 2.351 | 38.25 | 100 | 0.11 |

Mean square displacements in S34 at 300 K, in the learned potential (Å²)
| O | Na | Cl | Cr |
| --- | --- | --- | --- |
| 0.0123 | 0.1258 | 0.0155 | 0.0105 |

Limits and warnings
Texture, absorption, anomalous scattering and diffuse scattering are left out.
No thermal expansion could be calculated for S34, so its cell is the static one, and a warm sample's lines would shift.
The neutron pattern is the nuclei's alone, with no magnetic lines.
In S34 55% of the rms force at 300 K isn't harmonic, so its values at that temperature and above are rough.
For Na in S34 65% of the rms force isn't harmonic at 100 K, so that element's motion is rough from there.
No separate long-range electric term is added to the phonons, so the splitting of longitudinal from transverse optical modes is missing at Γ and rough near it.
